# Thermal expansion and heat capacity: TlPd2Cl5, polymorph S1

The nominal charges in TlPd2Cl5 are Tl +1, Pd +2 and Cl -1.

The phonons here are calculated in the learned interatomic potential that was used for the structure search.

## Polymorph S1

The structure (P-1, 16 atoms) was taken from DFT and relaxed again in the learned potential, since phonons need a structure at rest in the forces that are used. Its volume went from 23.754 to 23.651 Å³ per atom, a change of −0.4%, and the furthest that an atom moved within the cell was 0.056 Å. The conventional cell is then a = 6.440, b = 6.779 and c = 9.257 Å, with α = 108.2°, β = 94.9° and γ = 96.4°.

The force constants come from moving each of the 16 atoms of the primitive cell by ±0.02 Å along three axes, in a supercell of 1744 atoms. On a mesh of 12×12×8 wave vectors, which avoids Γ, the frequencies reach 10.97 THz and average 5.21 THz. The lowest is 0.11 THz, so none is imaginary.

The harmonic modes give the following.

| T (K) | Heat capacity at a fixed cell (J/(K mol of atoms)) | Vibrational entropy (J/(K mol of atoms)) |
| --- | --- | --- |
| 50 | 9.13 | 7.10 |
| 100 | 15.45 | 15.55 |
| 150 | 19.15 | 22.58 |
| 200 | 21.20 | 28.40 |
| 250 | 22.37 | 33.27 |
| 300 | 23.08 | 37.42 |
| 350 | 23.54 | 41.01 |
| 400 | 23.85 | 44.18 |
| 450 | 24.07 | 47.00 |
| 500 | 24.23 | 49.55 |
| 600 | 24.44 | 53.98 |
| 700 | 24.57 | 57.76 |
| 800 | 24.66 | 61.05 |
| 900 | 24.72 | 63.96 |
| 1000 | 24.76 | 66.56 |

As a test, six supercells were drawn from the harmonic phonons' own distribution of displacements, with zero-point motion. This is the rms force that the harmonic constants miss in them, as a share of the whole, at the first of 100, 300 and 600 K where it passes 40%. The test's supercell is smaller than the phonons', and has harmonic constants of its own. A large share need not shift an element's mean frequency much.

| T (K) | All atoms of S1 | Cl | Pd | Tl |
| --- | --- | --- | --- | --- |
| 300 | 23% | 24% | 20% | 48% |

Polymorph S1's thermal expansion couldn't be calculated. To first order, warming to 300 K would strain it by 0.8% in the mean and 5.1% along one direction, and that theory is used only up to 1.7% and 3%. For Tl in S1 48% of the rms force isn't harmonic at 300 K, so that element's motion is rough from there. No separate long-range electric term is added to the phonons, so the splitting of longitudinal from transverse optical modes is missing at Γ and rough near it. Values above room temperature assume that the phase survives.
